# A search for the voltage window for S107: NaFeCuO2

Its self-consistent runs, the preliminary ones and those for corrections included. Energies and band edges depend on the program, functional, cutoff and k-points
| Program | Functional | Cutoff (eV) | Cell | Å³/atom | k-points | Energy (eV) | Pressure (GPa) | Largest force (eV/Å) |
| --- | --- | --- | --- | --- | --- | --- | --- | --- |
| VASP | r2scan+rvv10 (spin) | 500 | Na1Fe1O2 | 10.486 | 16 | −37.17784 |  | 0.0190 |
| VASP | r2scan+rvv10 (spin) | 600 | Na1Fe1O2 | 10.424 | 16 | −37.24034 | −0.011 | 0.0022 |
| VASP | r2scan+rvv10 (spin) | 600 | Na1Fe1O2 | 10.424 | 60 | −37.24184 | −0.015 | 0.0040 |
| VASP | r2scan+rvv10 | 500 | Na1Fe1O2 | 10.424 | 35 | −35.63046 |  | 1.7943 |
| VASP | r2scan+rvv10 (spin) | 500 | Na1Fe1O2 | 10.424 | 35 | −37.17967 |  | 0.0260 |
| VASP | r2scan+rvv10 (spin) | 500 | Na2Fe2O4 | 10.424 | 46 | −74.36905 |  | 0.2150 |
| VASP | r2scan+rvv10 (spin) | 500 | Na2Fe2O4 | 10.424 | 20 | −74.36386 |  | 0.0315 |
| VASP | r2scan+rvv10 (spin) | 500 | Na2Fe2O4 | 10.424 | 42 | −74.37001 |  | 0.2142 |
| VASP | r2scan+rvv10 (spin) | 500 | Na4Fe4O8 | 10.424 | 21 | −148.73579 |  | 0.2162 |
| VASP | r2scan+rvv10 (spin) | 600 | Na2Fe2O4 | 10.385 | 13 | −74.50937 | −0.012 | 0.0064 |
| VASP | r2scan+rvv10 | 600 | Na1Fe1O2 | 9.261 | 16 | −36.16783 | −0.026 | 0.0027 |
| VASP | r2scan+rvv10 | 600 | Na1Fe1O2 | 9.269 | 35 | −36.17671 | −0.113 | 0.0229 |
| VASP | r2scan+rvv10 (spin) | 500 | Na12Fe4O12 | 13.230 | 6 | −216.00834 |  | 0.3424 |
| VASP | r2scan+rvv10 (spin) | 600 | Na12Fe4O12 | 12.715 | 5 | −216.47056 | 0.101 | 0.0235 |
| VASP | r2scan+rvv10 | 500 | Na12Fe4O12 | 12.715 | 6 | −207.01195 |  | 1.9908 |
| VASP | r2scan+rvv10 (spin) | 500 | Na12Fe4O12 | 12.715 | 6 | −216.17423 |  | 0.0419 |
| VASP | r2scan+rvv10 (spin) | 500 | Na12Fe4O12 | 12.715 | 6 | −216.16726 |  | 0.0297 |
| VASP | r2scan+rvv10 (spin) | 500 | Na12Fe4O12 | 12.715 | 8 | −216.28954 |  | 0.1908 |
| VASP | r2scan+rvv10 (spin) | 600 | Na12Fe4O12 | 12.715 | 20 | −216.58552 | −0.171 | 0.2041 |
| VASP | r2scan+rvv10 (spin) | 500 | Na8Fe4O10 | 12.146 | 9 | −181.88281 |  | 0.1493 |
| VASP | r2scan+rvv10 (spin) | 600 | Na8Fe4O10 | 12.084 | 9 | −182.16098 | −0.036 | 0.0042 |
| VASP | r2scan+rvv10 (spin) | 600 | Na8Fe4O10 | 12.084 | 27 | −182.16184 | −0.023 | 0.0029 |
| VASP | r2scan+rvv10 | 500 | Na8Fe4O10 | 12.084 | 11 | −173.40343 |  | 1.6325 |
| VASP | r2scan+rvv10 (spin) | 500 | Na8Fe4O10 | 12.084 | 11 | −181.89810 |  | 0.0332 |
| VASP | r2scan+rvv10 (spin) | 500 | Na8Fe4O10 | 12.084 | 11 | −182.32347 |  | 0.2404 |
| VASP | r2scan+rvv10 (spin) | 500 | Na8Fe4O10 | 12.084 | 11 | −181.90647 |  | 0.0260 |
| VASP | r2scan+rvv10 (spin) | 500 | Na8Fe4O10 | 12.084 | 11 | −182.32308 |  | 0.2423 |
| VASP | r2scan+rvv10 (spin) | 600 | Na8Fe4O10 | 12.005 | 6 | −182.61702 | 0.017 | 0.0056 |
| VASP | r2scan+rvv10 (spin) | 500 | Cu2O2 | 10.677 | 42 | −35.73753 |  | 0.0055 |
| VASP | r2scan+rvv10 (spin) | 600 | Cu2O2 | 10.638 | 57 | −35.72753 | −0.049 | 0.0028 |
| VASP | r2scan+rvv10 | 500 | Cu2O2 | 10.638 | 86 | −35.61277 |  | 0.0047 |
| VASP | r2scan+rvv10 (spin) | 500 | Cu2O2 | 10.638 | 86 | −35.73979 |  | 0.0046 |
| VASP | r2scan+rvv10 (spin) | 500 | Cu2O2 | 10.638 | 86 | −35.78829 |  | 0.0045 |
| VASP | r2scan+rvv10 (spin) | 500 | Cu4O4 | 10.638 | 48 | −71.57899 |  | 0.0021 |
| VASP | r2scan+rvv10 (spin) | 500 | Cu4O4 | 10.638 | 48 | −71.57279 |  | 0.0023 |
| VASP | r2scan+rvv10 (spin) | 500 | Cu4O4 | 10.638 | 50 | −71.60525 |  | 0.1669 |
| VASP | r2scan+rvv10 (spin) | 500 | Cu2O2 | 10.638 | 95 | −35.73916 |  | 0.0037 |
| VASP | r2scan+rvv10 (spin) | 500 | Cu8O8 | 10.638 | 24 | −143.19532 |  | 0.0030 |
| VASP | r2scan+rvv10 (spin) | 500 | Cu4O4 | 10.638 | 44 | −71.63943 |  | 0.0031 |
| VASP | r2scan+rvv10 (spin) | 500 | Cu2O2 | 10.638 | 88 | −35.73871 |  | 0.0046 |
| VASP | r2scan+rvv10 (spin) | 600 | Cu4O4 | 10.656 | 21 | −71.61366 | 0.118 | 0.0061 |
| VASP | r2scan+rvv10 | 600 | Cu2O2 | 10.624 | 57 | −35.60777 | −0.077 | 0.0116 |
| VASP | r2scan+rvv10 (spin) | 600 | Cu4O4 | 10.656 | 58 | −71.61346 | −0.019 | 0.0073 |
| VASP | r2scan+rvv10 | 600 | Cu2O2 | 10.624 | 728 | −35.60752 | −0.065 | 0.0120 |
| VASP | r2scan+rvv10 (spin) | 500 | Fe4O6 | 10.229 | 13 | −111.10627 |  | 0.0813 |
| VASP | r2scan+rvv10 (spin) | 600 | Fe4O6 | 10.246 | 13 | −111.38241 | 0.034 | 0.0098 |
| VASP | r2scan+rvv10 (spin) | 600 | Fe4O6 | 10.246 | 32 | −111.38109 | 0.055 | 0.0086 |
| VASP | r2scan+rvv10 | 500 | Fe4O6 | 10.246 | 16 | −105.29648 |  | 0.7255 |
| VASP | r2scan+rvv10 (spin) | 500 | Fe4O6 | 10.246 | 16 | −111.11300 |  | 0.0346 |
| VASP | r2scan+rvv10 (spin) | 500 | Fe4O6 | 10.246 | 16 | −112.62834 |  | 0.1561 |
| VASP | r2scan+rvv10 (spin) | 500 | Fe4O6 | 10.246 | 16 | −112.04522 |  | 0.2170 |
| VASP | r2scan+rvv10 (spin) | 500 | Fe4O6 | 10.246 | 16 | −111.85768 |  | 0.4342 |
| VASP | r2scan+rvv10 (spin) | 500 | Fe8O12 | 10.246 | 20 | −223.94568 |  | 0.2150 |
| VASP | r2scan+rvv10 (spin) | 500 | Fe8O12 | 10.246 | 20 | −224.32247 |  | 0.3780 |
| VASP | r2scan+rvv10 (spin) | 600 | Fe4O6 | 9.866 | 6 | −113.00784 | 0.116 | 0.0030 |
